# The study of a defect for F1-1: Sc2SnI8

Its self-consistent runs, the preliminary ones and those for corrections included. Energies and band edges depend on the cutoff and k-points, and different programs and functionals share no zero. A gap that is reported also takes in k-points off these meshes
| Program | Functional | Cutoff (eV) | Cell | Å³/atom | k-points | Energy (eV) | Band edges on its mesh (eV) | Pressure (GPa) | Largest force (eV/Å) |
| --- | --- | --- | --- | --- | --- | --- | --- | --- | --- |
| Our DFT code | r2scan+rvv10 | 500 | Sc4Sn2I16 | 39.310 | 7 | −141073.82599 | 5.0573 7.0367 | −0.144 | 0.0240 |
| Our DFT code | r2scan+rvv10 | 500 | Sc4Sn2I16 | 38.980 | 7 | −141073.82930 | 5.1714 7.1341 | −0.000 | 0.0018 |
| Our DFT code | r2scan+rvv10 | 500 | Sc4Sn2I16 | 38.980 | 31 | −141073.82875 | 5.2318 7.1225 | 0.000 | 0.0019 |
| Our DFT code | r2scan (the frozen core as stored) | 500 | Sc4Sn2I16 | 38.980 | 7 | −141114.26527 | 5.1838 7.1536 | 0.711 | 0.0200 |
| Our DFT code | r2scan (the frozen core as stored) | 500 | Sc4Sn2I16 | 38.980 | 31 | −141114.26474 | 5.2425 7.1428 | 0.712 | 0.0203 |
| Our DFT code | r2scan (the frozen core as stored) | 500 | Sc4Sn2I16 | 38.980 | 31 | −141114.26474 | 5.2425 7.1428 |  |  |
| Our DFT code | hse06 (the frozen core as stored) | 500 | Sc4Sn2I16 | 38.980 | 4 | −140906.86086 | 4.9493 7.5834 |  |  |
| Our DFT code | r2scan (the frozen core as stored) | 500 | Sc4Sn2I16 | 38.980 | 14 | −141114.26469 | 5.2011 7.1366 | 0.712 | 0.0202 |
| VASP | r2scan | 330 | Sc4Sn2I16 | 38.980 | 14 | −514.06232 |  | 0.692 | 0.0074 |
| VASP | r2scan+rvv10 | 330 | Sc4Sn2I16 | 38.980 | 14 | −508.55625 |  | 0.089 | 0.0394 |
| Our DFT code | r2scan | 500 | Sc4Sn2I16 | 38.980 | 7 | −141114.27891 | 5.1847 7.1536 | 0.713 | 0.0194 |
| Our DFT code | r2scan | 500 | Sc4Sn2I16 | 38.980 | 31 | −141114.27837 | 5.2434 7.1428 | 0.713 | 0.0197 |
| Our DFT code | r2scan | 500 | Sc4Sn2I16 | 38.980 | 7 | −141114.27891 | 5.1847 7.1536 |  |  |
| Our DFT code | r2scan | 500 | Sc4Sn2I16 | 38.980 | 13 | −141114.27851 | 5.2255 7.1435 |  |  |
| VASP | r2scan+rvv10 | 330 | Sc2 | 24.910 | 100 | −22.16863 |  | −0.571 | 0.0000 |
| VASP | r2scan+rvv10 | 330 | Sn2 | 35.394 | 35 | −48.66989 |  | −1.021 | 0.0000 |
| Our DFT code | r2scan+rvv10 (spin) | 500 | Sc2I6 | 40.857 | 8 | −49446.79246 | 3.9714 6.4033 | −0.520 | 0.0252 |
| Our DFT code | r2scan+rvv10 | 500 | Sc2I6 | 38.089 | 5 | −49446.85791 | 4.8405 7.2074 | −0.053 | 0.0121 |
| Our DFT code | r2scan+rvv10 | 500 | Sc2I6 | 37.900 | 5 | −49446.86055 | 4.8985 7.2740 | −0.007 | 0.0006 |
| Our DFT code | r2scan+rvv10 | 500 | Sc2I6 | 37.900 | 30 | −49446.86072 | 4.8985 7.2259 | −0.007 | 0.0009 |
| Our DFT code | r2scan+rvv10 (spin) | 500 | Sn3I6 | 40.501 | 11 | −63270.26260 | 5.3263 7.3470 | −0.722 | 0.0424 |
| Our DFT code | r2scan+rvv10 | 500 | Sn3I6 | 38.307 | 11 | −63270.32169 | 6.0139 8.1410 | −0.026 | 0.0227 |
| Our DFT code | r2scan+rvv10 | 500 | Sn3I6 | 38.248 | 11 | −63270.32194 | 6.0311 8.1725 | 0.009 | 0.0113 |
| Our DFT code | r2scan+rvv10 | 500 | Sn3I6 | 38.248 | 36 | −63270.31049 | 6.0285 7.9532 | 0.031 | 0.0193 |
| Our DFT code | r2scan+rvv10 (spin) | 500 | Sn5I10 | 43.650 | 5 | −105450.44987 | 4.3028 6.4946 | −0.608 | 0.0416 |
| Our DFT code | r2scan+rvv10 | 500 | Sn5I10 | 40.508 | 5 | −105450.56933 | 5.3741 7.4275 | 0.006 | 0.0208 |
| Our DFT code | r2scan+rvv10 | 500 | Sn5I10 | 40.614 | 5 | −105450.57021 | 5.3226 7.3762 | 0.008 | 0.0008 |
| Our DFT code | r2scan+rvv10 | 500 | Sn5I10 | 40.614 | 19 | −105450.57971 | 5.3304 7.3764 | 0.001 | 0.0050 |
| Our DFT code | r2scan+rvv10 (spin) | 500 | Sn8I32 | 50.811 | 4 | −289138.80386 | 1.9757 4.3049 | −0.829 | 0.3375 |
| Our DFT code | r2scan+rvv10 | 500 | Sn8I32 | 44.730 | 2 | −289139.43767 | 3.4261 5.6102 | 0.010 | 0.0130 |
| Our DFT code | r2scan+rvv10 | 500 | Sn8I32 | 44.730 | 4 | −289139.44762 | 3.4259 5.6100 | 0.008 | 0.0132 |

Its other runs
| Program | Run | Functional | Cutoff or basis | Atoms | k-mesh | Charge | Energy (eV) | Levels round the gap (eV) |
| --- | --- | --- | --- | --- | --- | --- | --- | --- |
| VASP | supercell | pbesol | 300 eV | 66 | one point |  | −257.62113 | 2.240 2.456 4.191 4.220 |
| VASP | supercell | pbesol | 300 eV | 66 | one point | +1 | −254.26661 | 2.272 2.465 2.765 4.229 |
| VASP | supercell | pbesol | 300 eV | 66 | one point | +1 | −254.33226 | 2.300 2.504 2.753 4.232 |
| VASP | supercell | pbesol | 300 eV | 66 | one point | -1 | −248.94904 | 2.460 2.631 4.222 4.249 |
| VASP | supercell | pbesol | 300 eV | 66 | one point | -1 | −248.94790 | 2.466 2.640 4.216 4.243 |
| VASP | supercell | pbesol | 300 eV | 66 | one point | -1 | −248.94873 | 2.459 2.643 4.218 4.244 |
| VASP | supercell | pbesol | 300 eV | 66 | one point | -1 | −248.94837 | 2.460 2.645 4.221 4.248 |
| VASP | supercell | pbesol | 300 eV | 66 | one point | -1 | −248.94780 | 2.462 2.638 4.223 4.248 |
| VASP | supercell | pbesol | 300 eV | 66 | one point |  | −251.63548 | 2.479 2.648 4.232 4.249; 2.268 2.484 2.756 4.234 |
| VASP | supercell | pbesol | 300 eV | 66 | one point |  | −251.63532 | 2.478 2.632 4.231 4.247; 2.278 2.483 2.739 4.232 |
| VASP | supercell | pbesol | 300 eV | 66 | one point |  | −251.63596 | 2.478 2.647 4.234 4.250; 2.269 2.483 2.755 4.236 |
| VASP | supercell | r2scan+rvv10 | 330 eV | 66 | one point |  | −1525.67635 | 2.334 2.556 4.497 4.521 |
| VASP | supercell | r2scan+rvv10 | 330 eV | 66 | one point | +1 | −1537.59357 | 2.426 2.641 2.990 4.576 |
| VASP | supercell | r2scan+rvv10 | 330 eV | 66 | one point | -1 | −1531.78230 | 2.593 2.830 4.560 4.590 |
| VASP | supercell | r2scan+rvv10 | 330 eV | 66 | one point |  | −1534.71060 | 2.613 2.793 4.576 4.594; 2.398 2.619 3.043 4.578 |
| VASP | supercell distorted for a carrier | pbesol | 300 eV | 66 | one point | -1 | −248.71269 | 2.440 3.081 4.196 4.226 |
| VASP | supercell distorted for a carrier | pbesol | 300 eV | 66 | one point | -1 | −248.67804 | 2.440 3.116 4.193 4.224 |
| VASP | supercell distorted for a carrier | pbesol | 300 eV | 66 | one point | -1 | −248.71582 | 2.440 3.077 4.196 4.225 |
| VASP | supercell distorted for a carrier | pbesol | 300 eV | 66 | one point | -1 | −248.70479 | 2.442 3.090 4.194 4.223 |
| VASP | supercell distorted for a carrier | pbesol | 300 eV | 66 | one point | -1 | −248.01521 | 2.744 3.139 4.211 4.247 |
| VASP | supercell distorted for a carrier | r2scan+rvv10 | 330 eV | 66 | one point | -1 | −1531.53876 | 2.555 3.314 4.525 4.565 |
| VASP | supercell | pbesol | 300 eV | 66 | one point | -1 | −248.94831 | 2.464 2.641 4.216 4.243 |
